# A search for the first reaction for S3: Sr5Ge2Cl2

Its self-consistent runs, the preliminary ones and those for corrections included. Energies and band edges depend on the cutoff and k-points, and different programs and functionals share no zero
| Program | Functional | Cutoff (eV) | Cell | Å³/atom | k-points | Energy (eV) | Pressure (GPa) | Largest force (eV/Å) |
| --- | --- | --- | --- | --- | --- | --- | --- | --- |
| VASP | r2scan+rvv10 (spin) | 500 | Sr1Cl2 | 28.430 | 8 | −39.74294 |  | 0.0000 |
| VASP | r2scan+rvv10 | 600 | Sr1Cl2 | 27.998 | 8 | −39.74831 | −0.010 | 0.0000 |
| VASP | r2scan+rvv10 | 600 | Sr1Cl2 | 27.998 | 16 | −39.74834 | 0.054 | 0.0000 |
| VASP | r2scan+rvv10 (spin) | 500 | Sr8Ge4 | 33.486 | 6 | −218.10864 |  | 0.0395 |
| VASP | r2scan+rvv10 | 600 | Sr8Ge4 | 33.112 | 6 | −218.11987 | −0.012 | 0.0045 |
| VASP | r2scan+rvv10 | 600 | Sr8Ge4 | 33.112 | 18 | −218.18516 | 0.043 | 0.0108 |
| VASP | r2scan+rvv10 (spin) | 500 | Sr4Cl8 | 25.865 | 9 | −159.07157 |  | 0.0276 |
| VASP | r2scan+rvv10 | 600 | Sr4Cl8 | 25.288 | 6 | −159.10204 | 0.018 | 0.0057 |
| VASP | r2scan+rvv10 | 600 | Sr4Cl8 | 25.288 | 20 | −159.10289 | 0.094 | 0.0059 |
| VASP | r2scan+rvv10 (spin) | 500 | Ta24Ge8 | 17.234 | 5 | −1335.62654 |  | 0.2206 |
| VASP | r2scan+rvv10 | 600 | Ta24Ge8 | 17.116 | 7 | −1335.87269 | −0.017 | 0.0041 |
| VASP | r2scan+rvv10 (spin) | 500 | Ta24Ge8 | 17.116 | 12 | −1335.63513 |  | 0.0529 |
| VASP | r2scan+rvv10 | 500 | Ta24Ge8 | 17.116 | 12 | −1335.63517 |  | 0.0512 |
| VASP | r2scan+rvv10 | 600 | Ta24Ge8 | 17.116 | 18 | −1335.80452 | −0.103 | 0.0627 |
| VASP | r2scan+rvv10 (spin) | 500 | Sr10Cl20 | 27.607 | 5 | −397.52460 |  | 0.0449 |
| VASP | r2scan+rvv10 | 600 | Sr10Cl20 | 26.909 | 3 | −397.60434 | 0.050 | 0.0081 |
| VASP | r2scan+rvv10 | 600 | Sr10Cl20 | 26.909 | 8 | −397.60820 | 0.094 | 0.0077 |
